# A search for the whole electrode reaction for S1: Dy3V3Pb2F32

Its self-consistent runs, the preliminary ones and those for corrections included. Energies and band edges depend on the cutoff and k-points, and different programs and functionals share no zero
| Program | Functional | Cutoff (eV) | Cell | Å³/atom | k-points | Energy (eV) | Pressure (GPa) | Largest force (eV/Å) |
| --- | --- | --- | --- | --- | --- | --- | --- | --- |
| VASP | r2scan+rvv10 (spin) | 500 | V8F40 | 13.393 | 5 | −380.37591 |  | 0.5045 |
| VASP | r2scan+rvv10 | 600 | V8F40 | 12.901 | 4 | −380.45039 | 0.049 | 0.0043 |
| VASP | r2scan+rvv10 | 600 | V8F40 | 12.901 | 15 | −380.45303 | 0.017 | 0.0050 |
| VASP | r2scan+rvv10 (spin, 4f in the core) | 500 | Dy4Pb4F28 | 15.557 | 6 | −542.13805 |  | 0.1907 |
| VASP | r2scan+rvv10 (4f in the core) | 600 | Dy4Pb4F28 | 14.802 | 4 | −542.18633 | 0.037 | 0.0232 |
| VASP | r2scan+rvv10 (4f in the core) | 600 | Dy4Pb4F28 | 14.802 | 14 | −542.18651 | −0.007 | 0.0243 |
| VASP | r2scan+rvv10 (spin) | 500 | F8Pb2 | 13.350 | 9 | −154.47649 |  | 0.0900 |
| VASP | r2scan+rvv10 | 600 | F8Pb2 | 12.942 | 6 | −154.46395 | −0.072 | 0.0076 |
| VASP | r2scan+rvv10 | 600 | F8Pb2 | 12.942 | 27 | −154.46592 | −0.017 | 0.0076 |
| VASP | r2scan+rvv10 (spin) | 500 | Pb1F4 | 15.492 | 12 | −77.02953 |  | 0.0614 |
| VASP | r2scan+rvv10 | 600 | Pb1F4 | 14.198 | 9 | −77.06772 | −0.018 | 0.0001 |
| VASP | r2scan+rvv10 | 600 | Pb1F4 | 14.158 | 12 | −77.06803 | −0.025 | 0.0005 |
| VASP | r2scan+rvv10 | 600 | Pb1F4 | 14.158 | 40 | −77.06818 | 0.029 | 0.0003 |
| VASP | r2scan+rvv10 (spin) | 500 | Li1F1 | 8.176 | 20 | −13.27824 |  | 0.0000 |
| VASP | r2scan+rvv10 | 600 | Li1F1 | 7.865 | 16 | −13.28396 | 0.098 | 0.0000 |
| VASP | r2scan+rvv10 | 600 | Li1F1 | 7.865 | 56 | −13.28395 | −0.220 | 0.0000 |
| VASP | r2scan+rvv10 (spin) | 500 | Pb1 | 31.203 | 10 | −55.53398 |  | 0.0000 |
| VASP | r2scan+rvv10 (spin) | 600 | Pb1 | 30.583 | 29 | −55.58910 | 0.134 | 0.0000 |
| VASP | r2scan+rvv10 (spin) | 600 | Pb1 | 30.583 | 29 | −55.58910 | 0.146 | 0.0000 |
| VASP | r2scan+rvv10 | 600 | Pb1 | 30.583 | 120 | −55.57497 | −0.130 | 0.0000 |
| VASP | r2scan+rvv10 (spin) | 500 | V1 | 13.264 | 20 | −15.80041 |  | 0.0000 |
| VASP | r2scan+rvv10 | 600 | V1 | 13.171 | 56 | −15.80144 | 0.162 | 0.0000 |
| VASP | r2scan+rvv10 (spin) | 500 | V1 | 13.171 | 120 | −15.79178 |  | 0.0000 |
| VASP | r2scan+rvv10 | 500 | V1 | 13.171 | 120 | −15.79178 |  | 0.0000 |
| VASP | r2scan+rvv10 (spin) | 500 | V2 | 13.171 | 70 | −31.56998 |  | 0.0000 |
| VASP | r2scan+rvv10 | 500 | V1 | 13.171 | 125 | −15.78617 |  | 0.0000 |
| VASP | r2scan+rvv10 (spin) | 500 | V2 | 13.171 | 333 | −31.57490 |  | 0.0000 |
| VASP | r2scan+rvv10 | 500 | V1 | 13.171 | 145 | −15.78752 |  | 0.0000 |
| VASP | r2scan+rvv10 | 600 | V1 | 13.171 | 286 | −15.80211 | −0.009 | 0.0000 |
